# A pull to the peak of the stress for S2: Mn2NiHgO6

Its self-consistent runs, the preliminary ones and those for corrections included. Energies and band edges depend on the cutoff and k-points, and different programs and functionals share no zero. A gap that is reported also takes in k-points off these meshes
| Program | Functional | Cutoff (eV) | Cell | Å³/atom | k-points | Energy (eV) | Band edges on its mesh (eV) | Pressure (GPa) | Largest force (eV/Å) |
| --- | --- | --- | --- | --- | --- | --- | --- | --- | --- |
| Our DFT code | r2scan+rvv10 (spin) | 500 | Hg4Ni4Mn8O24 | 10.502 | 5 | −123539.48475 | 11.0214 12.6601 | −2.054 | 0.4837 |
| Our DFT code | r2scan+rvv10 (spin) | 500 | Hg4Ni4Mn8O24 | 10.407 | 5 | −123539.57820 | 11.2398 12.8561 | −0.003 | 0.0039 |
| Our DFT code | r2scan+rvv10 (spin) | 500 | Hg4Ni4Mn8O24 | 10.407 | 21 | −123539.57873 | 11.2387 12.8297 | −0.003 | 0.0039 |
| Our DFT code | r2scan+rvv10 (spin) | 500 | Hg4Ni4Mn8O24 | 10.452 | 9 | −123539.55556 | 11.1553 12.7222 | −0.597 | 0.0013 |
| Our DFT code | r2scan+rvv10 (spin) | 500 | Hg4Ni4Mn8O24 | 10.601 | 9 | −123539.49719 | 10.8888 12.4355 | −3.221 | 0.0016 |
| Our DFT code | r2scan+rvv10 (spin) | 500 | Hg4Ni4Mn8O24 | 10.582 | 9 | −123539.21241 | 10.9473 12.2022 | −2.119 | 0.0019 |
| Our DFT code | r2scan+rvv10 (spin) | 500 | Hg4Ni4Mn8O24 | 10.596 | 9 | −123539.21288 | 10.9220 12.1753 | −2.350 | 0.0016 |
| Our DFT code | r2scan+rvv10 (spin) | 500 | Hg4Ni4Mn8O24 | 10.776 | 9 | −123538.19658 | 10.6532 11.3471 | −3.393 | 0.0063 |
| Our DFT code | r2scan+rvv10 (spin) | 500 | Hg4Ni4Mn8O24 | 10.776 | 18 | −123538.19641 | 10.6594 11.3471 | −3.392 | 0.0060 |
| Our DFT code | r2scan+rvv10 (spin) | 500 | Hg4Ni4Mn8O24 | 10.825 | 18 | −123538.20284 | 10.5736 11.2621 | −4.062 | 0.0073 |
| Our DFT code | r2scan+rvv10 (spin) | 500 | Hg4Ni4Mn8O24 | 11.042 | 18 | −123536.89968 |  | −2.895 | 0.0082 |
| Our DFT code | r2scan+rvv10 (spin) | 500 | Hg4Ni4Mn8O24 | 11.147 | 18 | −123536.93027 |  | −3.661 | 0.0089 |
| Our DFT code | r2scan+rvv10 (spin) | 500 | Hg4Ni4Mn8O24 | 11.194 | 18 | −123536.93391 |  | −3.937 | 0.0054 |
| Our DFT code | r2scan+rvv10 (spin) | 500 | Hg4Ni4Mn8O24 | 10.712 | 9 | −123538.77400 | 10.7400 11.7274 | −3.499 | 0.0034 |
| Our DFT code | r2scan+rvv10 (spin) | 500 | Hg4Ni4Mn8O24 | 10.712 | 18 | −123538.77390 | 10.7471 11.7274 | −3.498 | 0.0033 |
| Our DFT code | r2scan+rvv10 (spin) | 500 | Hg4Ni4Mn8O24 | 10.705 | 18 | −123538.77410 | 10.7604 11.7396 | −3.366 | 0.0065 |
| Our DFT code | r2scan+rvv10 (spin) | 500 | Hg4Ni4Mn8O24 | 11.010 | 18 | −123537.56111 |  | −4.518 | 0.0087 |
| Our DFT code | r2scan+rvv10 (spin) | 500 | Hg4Ni4Mn8O24 | 10.992 | 18 | −123537.56194 |  | −4.288 | 0.0072 |
| Our DFT code | r2scan+rvv10 (spin) | 500 | Hg4Ni4Mn8O24 | 10.909 | 18 | −123537.88604 | 10.4473 10.9794 | −4.343 | 0.0050 |
| Our DFT code | r2scan+rvv10 (spin) | 500 | Hg4Ni4Mn8O24 | 11.093 | 18 | −123537.24123 |  | −4.304 | 0.0064 |
| Our DFT code | r2scan+rvv10 (spin) | 500 | Hg4Ni4Mn8O24 | 11.085 | 18 | −123537.24134 |  | −4.173 | 0.0092 |
